# Powder patterns and thermal motion: SrCoCu3O4, polymorph S185

DFT here is VASP in r²SCAN+rVV10.

The nominal charges in SrCoCu3O4 are Sr +2, Co +3, Cu +1 and O -2.

Conventional cell of polymorph S185 at 300 K, from DFT's static cell and the learned potential's expansion by zero-point and thermal motion together
| Space group | a (Å) | b | c | α (°) | β | γ |
| --- | --- | --- | --- | --- | --- | --- |
| P1 | 6.188 | 6.483 | 6.490 | 89.1 | 88.0 | 89.3 |

Its highest X-ray peaks from 2θ = 3.1° to 70°, simulated for a wavelength of 1.5406 Å and lines 0.12° wide, each given by the reflection that adds the most at its top, and how far the learned potential's own cell would shift that
| h k l | d (Å) | 2θ (°) | Peak's height (highest = 100) | Shift in 2θ (°) |
| --- | --- | --- | --- | --- |
| 0 2 1 | 2.917 | 30.62 | 54 | −0.27 |
| 0 1 −2 | 2.882 | 31.00 | 100 | −0.01 |
| 2 0 1 | 2.829 | 31.61 | 43 | −0.30 |
| 2 −1 0 | 2.777 | 32.21 | 41 | −0.44 |
| −1 1 2 | 2.603 | 34.42 | 37 | −0.15 |
| 2 1 −1 | 2.540 | 35.31 | 70 | −0.26 |

Mean square displacements in S185 at 300 K, in the learned potential (Å²)
| O | Co | Cu | Sr |
| --- | --- | --- | --- |
| 0.0154 | 0.0124 | 0.0152 | 0.0135 |

Limits and warnings
Texture, absorption, anomalous scattering and diffuse scattering are left out.
The neutron pattern is the nuclei's alone, with no magnetic lines.
For Co in S185 42% of the rms force isn't harmonic at 600 K, so that element's motion is rough from there.
No separate long-range electric term is added to the phonons, so the splitting of longitudinal from transverse optical modes is missing at Γ and rough near it.
Fluorescence from Co would raise the background at this wavelength (copper Kα₁).


DFT did not finish relaxing S185, so its peaks' angles, and their shifts in the learned potential's cell, are for a cell that
  isn't at DFT's minimum.